# More states and competing phases in DFT: BaReMo5

DFT here is VASP in r²SCAN+rVV10.

Re3Mo13, as DFT relaxed it:
Amm2; a 6.265, b 8.865, c 8.867, α 90.0, β 90.0, γ 90.0
Re 4c 0.750 0.500 0.500
Re 2a 0.000 0.500 0.249
Mo 8f 0.750 0.750 0.750
Mo 4c 0.750 0.500 0.001
Mo 4d 0.000 0.750 0.000
Mo 2a 0.000 0.500 0.750
Mo 2b 0.500 0.500 0.250
Mo 4e 0.500 0.749 0.999
Mo 2b 0.500 0.500 0.749
Re has 14 neighbours at 2.70–3.14 Å; Mo has 14 neighbours at 2.70–3.14 Å.

The relaxation of Re3Mo13 on the coarser k-mesh, printed by the script:
step   energy/eV  volume/Å³  force/(eV/Å)  pressure/GPa  cycles
   1  -507.61873    249.223        0.1551        -3.484      14
   2  -507.65226    245.929        0.0527         0.367      12
   3  -507.65322    246.231         0.014         0.006      17

VASP's OSZICAR for Re3Mo13, on the final 6×6×6 k-mesh:
       N       E                     dE             d eps       ncg     rms          rms(c)
DAV:   1    -0.510603179418E+03   -0.51060E+03   -0.18312E+01 22504   0.225E+01    0.360E+01
DAV:   2    -0.513184509485E+03   -0.25813E+01   -0.65840E+01 22848   0.319E+01    0.334E+01
DAV:   3    -0.506932709435E+03    0.62518E+01   -0.21310E+01 24640   0.187E+01    0.209E+01
DAV:   4    -0.508090587441E+03   -0.11579E+01   -0.54472E+00 22424   0.982E+00    0.208E+01
DAV:   5    -0.507652597681E+03    0.43799E+00   -0.15541E+00 22049   0.751E+00    0.134E+01
DAV:   6    -0.507666247145E+03   -0.13649E-01   -0.25392E-01 22840   0.330E+00    0.617E+00
DAV:   7    -0.507609566840E+03    0.56680E-01   -0.23593E-01 22650   0.255E+00    0.369E+00
DAV:   8    -0.507610738615E+03   -0.11718E-02   -0.58447E-02 23152   0.142E+00    0.179E+00
DAV:   9    -0.507610152158E+03    0.58646E-03   -0.10455E-02 21792   0.683E-01    0.100E+00
DAV:  10    -0.507610380198E+03   -0.22804E-03   -0.20985E-03 23280   0.255E-01    0.364E-01
DAV:  11    -0.507610385885E+03   -0.56876E-05   -0.57889E-04 22296   0.175E-01    0.233E-01
DAV:  12    -0.507610384193E+03    0.16920E-05   -0.15135E-04 19256   0.836E-02    0.130E-01
DAV:  13    -0.507610382951E+03    0.12425E-05   -0.39646E-05 15936   0.438E-02
   1 F= -.50761038E+03 E0= -.50756877E+03  d E =-.832246E-01

Re2Mo5, as DFT relaxed it:
C2/m; a 9.378, b 4.404, c 5.208, α 90.0, β 95.6, γ 90.0
Re 4i 0.571 0.500 0.785
Mo 4i 0.858 0.500 0.926
Mo 4i 0.716 0.500 0.354
Mo 2d 0.000 0.500 0.500
Re has 14 neighbours at 2.70–3.14 Å; Mo has 14 neighbours at 2.69–3.15 Å.

The relaxation of Re2Mo5 on the coarser k-mesh, printed by the script:
step   energy/eV  volume/Å³  force/(eV/Å)  pressure/GPa  cycles
   1  -240.76037    108.021          0.13        -2.737      13
   2  -240.77457    106.936        0.0228         0.255      14
   3  -240.77464    107.018        0.0066         0.019      13

VASP's OSZICAR for Re2Mo5, on the final 8×7×7 k-mesh:
       N       E                     dE             d eps       ncg     rms          rms(c)
DAV:   1    -0.240841044076E+03   -0.24084E+03   -0.25385E+00 37212   0.137E+01    0.321E+01
DAV:   2    -0.240843488808E+03   -0.24447E-02   -0.63381E-01 40708   0.731E+00    0.296E+01
DAV:   3    -0.241120238136E+03   -0.27675E+00   -0.21151E+00 42676   0.108E+01    0.190E+01
DAV:   4    -0.240853518110E+03    0.26672E+00   -0.22569E+00 41676   0.112E+01    0.130E+01
DAV:   5    -0.240806406495E+03    0.47112E-01   -0.62834E-01 40828   0.724E+00    0.183E+00
DAV:   6    -0.240786040188E+03    0.20366E-01   -0.93931E-02 42964   0.290E+00    0.221E+00
DAV:   7    -0.240788940784E+03   -0.29006E-02   -0.13959E-02 40396   0.785E-01    0.993E-01
DAV:   8    -0.240789043806E+03   -0.10302E-03   -0.10677E-03 41564   0.311E-01    0.132E-01
DAV:   9    -0.240789028270E+03    0.15536E-04   -0.14732E-04 41844   0.122E-01    0.189E-01
DAV:  10    -0.240789027483E+03    0.78691E-06   -0.18773E-05 34348   0.410E-02
   1 F= -.24078903E+03 E0= -.24077515E+03  d E =-.277557E-01

Re2Mo3, as DFT relaxed it:
Cmm2; a 13.598, b 13.622, c 4.988, α 90.0, β 90.0, γ 90.0
Re 2b 0.500 0.000 0.490
Re 2a 0.000 0.000 0.000
Re 8f 0.597 0.838 0.498
Re 8f 0.164 0.904 0.002
Re 4d 0.317 0.000 0.251
Mo 4d 0.103 0.000 0.502
Mo 4e 0.500 0.898 0.995
Mo 8f 0.204 0.167 0.501
Mo 8f 0.332 0.797 0.000
Mo 4e 0.500 0.683 0.749
Mo 4d 0.682 0.000 0.753
Mo 4e 0.500 0.317 0.252
Re has 11 or 12 neighbours at 2.48–3.04 Å; Mo has 11 to 14 neighbours at 2.48–3.18 Å.

The relaxation of Re2Mo3 on the coarser k-mesh, printed by the script:
step    energy/eV  volume/Å³  force/(eV/Å)  pressure/GPa  cycles
   1  -1125.43934    462.354        0.2365        -0.141      24
   2  -1125.45624    461.963        0.0321         0.019      14

VASP's OSZICAR for Re2Mo3, on the final 7×4×4 k-mesh:
       N       E                     dE             d eps       ncg     rms          rms(c)
DAV:   1    -0.112793860190E+04   -0.11279E+04   -0.17917E+01 21400   0.193E+01    0.695E+01
DAV:   2    -0.113176540641E+04   -0.38268E+01   -0.40283E+01 23096   0.212E+01    0.551E+01
DAV:   3    -0.113033426104E+04    0.14311E+01   -0.67722E+01 23760   0.247E+01    0.314E+01
DAV:   4    -0.112868290662E+04    0.16514E+01   -0.28508E+01 23000   0.186E+01    0.354E+01
DAV:   5    -0.112523032977E+04    0.34526E+01   -0.80638E+00 23440   0.102E+01    0.351E+01
DAV:   6    -0.112565710185E+04   -0.42677E+00   -0.15697E+00 21464   0.340E+00    0.405E+01
DAV:   7    -0.112561937660E+04    0.37725E-01   -0.90952E-01 22664   0.363E+00    0.534E+01
DAV:   8    -0.112574092565E+04   -0.12155E+00   -0.11502E+00 21048   0.413E+00    0.267E+01
DAV:   9    -0.112579620838E+04   -0.55283E-01   -0.10387E+00 22568   0.458E+00    0.100E+01
DAV:  10    -0.112621121975E+04   -0.41501E+00   -0.11378E+00 22776   0.493E+00    0.371E+01
DAV:  11    -0.112611017774E+04    0.10104E+00   -0.21196E-01 22064   0.177E+00    0.310E+01
DAV:  12    -0.112607348964E+04    0.36688E-01   -0.17098E-02 20984   0.629E-01    0.311E+01
DAV:  13    -0.112592320347E+04    0.15029E+00   -0.52541E-02 21016   0.101E+00    0.300E+01
DAV:  14    -0.112570271775E+04    0.22049E+00   -0.22422E-01 21904   0.191E+00    0.241E+01
DAV:  15    -0.112564568437E+04    0.57033E-01   -0.73567E-02 22208   0.997E-01    0.199E+01
DAV:  16    -0.112559459173E+04    0.51093E-01   -0.48704E-02 21032   0.862E-01    0.157E+01
DAV:  17    -0.112556092644E+04    0.33665E-01   -0.50954E-02 22216   0.863E-01    0.993E+00
DAV:  18    -0.112556430939E+04   -0.33829E-02   -0.76211E-03 23208   0.304E-01    0.786E+00
DAV:  19    -0.112555087077E+04    0.13439E-01   -0.13256E-02 21224   0.485E-01    0.873E+00
DAV:  20    -0.112554611162E+04    0.47591E-02   -0.69226E-03 22688   0.284E-01    0.697E+00
DAV:  21    -0.112554280469E+04    0.33069E-02   -0.24805E-03 22336   0.200E-01    0.552E+00
DAV:  22    -0.112554087264E+04    0.19320E-02   -0.16590E-03 23448   0.146E-01    0.482E+00
DAV:  23    -0.112553754367E+04    0.33290E-02   -0.45632E-03 21216   0.299E-01    0.329E+00
DAV:  24    -0.112553723118E+04    0.31250E-03   -0.13179E-03 23592   0.112E-01    0.243E+00
DAV:  25    -0.112553714341E+04    0.87770E-04   -0.10450E-04 17168   0.325E-02    0.227E+00
DAV:  26    -0.112553659096E+04    0.55245E-03   -0.58595E-04 21376   0.101E-01    0.144E+00
DAV:  27    -0.112553616837E+04    0.42259E-03   -0.16781E-03 21968   0.174E-01    0.166E-01
DAV:  28    -0.112553619835E+04   -0.29983E-04   -0.25789E-04 22024   0.481E-02    0.913E-02
DAV:  29    -0.112553620041E+04   -0.20567E-05   -0.19293E-05 11128   0.162E-02
   1 F= -.11255362E+04 E0= -.11254854E+04  d E =-.101686E+00

ReMo3, as DFT relaxed it:
Pm-3n; a 4.984, b 4.984, c 4.984, α 90.0, β 90.0, γ 90.0
Re 2a 0.000 0.000 0.000
Mo 6c 0.250 0.000 0.500
Re has 12 neighbours at 2.79 Å; Mo has 14 neighbours at 2.49–3.05 Å.

The relaxation of ReMo3 on the coarser k-mesh, printed by the script:
step   energy/eV  volume/Å³  force/(eV/Å)  pressure/GPa  cycles
   1  -267.56673    124.059             0        -0.612      10
   2  -267.56744    123.786             0         0.049      14

VASP's OSZICAR for ReMo3, on the final 7×7×7 k-mesh:
       N       E                     dE             d eps       ncg     rms          rms(c)
DAV:   1    -0.267707159687E+03   -0.26771E+03   -0.25893E+00  4000   0.113E+01    0.330E+01
DAV:   2    -0.267706647029E+03    0.51266E-03   -0.95479E-01  4992   0.557E+00    0.318E+01
DAV:   3    -0.267634971308E+03    0.71676E-01   -0.66964E-01  5328   0.327E+00    0.246E+01
DAV:   4    -0.267640110666E+03   -0.51394E-02   -0.46445E-01  5024   0.402E+00    0.131E+01
DAV:   5    -0.267588574171E+03    0.51536E-01   -0.14498E-01  5056   0.251E+00    0.329E+00
DAV:   6    -0.267591850610E+03   -0.32764E-02   -0.48962E-03  4016   0.331E-01    0.219E+00
DAV:   7    -0.267591923188E+03   -0.72578E-04   -0.29799E-04  4576   0.106E-01    0.681E-02
DAV:   8    -0.267591912271E+03    0.10916E-04   -0.40185E-05  4480   0.403E-02    0.488E-02
DAV:   9    -0.267591915899E+03   -0.36276E-05   -0.29118E-06  2592   0.985E-03    0.767E-02
DAV:  10    -0.267591917121E+03   -0.12220E-05   -0.88650E-07  2336   0.106E-02
   1 F= -.26759192E+03 E0= -.26758061E+03  d E =-.226208E-01

ReMo4, as DFT relaxed it:
I4/m; a 6.997, b 6.997, c 3.139, α 90.0, β 90.0, γ 90.0
Re 2a 0.000 0.000 0.000
Mo 8h 0.800 0.398 0.000
Re has 14 neighbours at 2.72–3.14 Å; Mo has 14 neighbours at 2.69–3.14 Å.

The relaxation of ReMo4 on the coarser k-mesh, printed by the script:
step   energy/eV  volume/Å³  force/(eV/Å)  pressure/GPa  cycles
   1  -160.35226     77.687        0.0949        -3.238      12
   2  -160.36221     76.764        0.0233         0.324      12
   3  -160.36233     76.841        0.0046        -0.102      13

VASP's OSZICAR for ReMo4, on the final 12×7×7 k-mesh:
       N       E                     dE             d eps       ncg     rms          rms(c)
DAV:   1    -0.160397231404E+03   -0.16040E+03   -0.16768E+00 36652   0.116E+01    0.232E+01
DAV:   2    -0.160399450824E+03   -0.22194E-02   -0.32617E-01 45048   0.480E+00    0.210E+01
DAV:   3    -0.160546987653E+03   -0.14754E+00   -0.85317E-01 44665   0.447E+00    0.138E+01
DAV:   4    -0.160361526530E+03    0.18546E+00   -0.61211E-01 45181   0.536E+00    0.722E+00
DAV:   5    -0.160359527847E+03    0.19987E-02   -0.77027E-02 40541   0.251E+00    0.150E+00
DAV:   6    -0.160360487632E+03   -0.95978E-03   -0.39422E-03 40370   0.373E-01    0.604E-01
DAV:   7    -0.160360489126E+03   -0.14945E-05   -0.17907E-04 41996   0.108E-01    0.248E-01
DAV:   8    -0.160360483392E+03    0.57338E-05   -0.19786E-05 37946   0.395E-02    0.114E-01
DAV:   9    -0.160360482847E+03    0.54578E-06   -0.12885E-06 20583   0.117E-02
   1 F= -.16036048E+03 E0= -.16035008E+03  d E =-.208074E-01

ReMo5, as DFT relaxed it:
Cmmm; a 4.434, b 13.303, c 3.130, α 90.0, β 90.0, γ 90.0
Re 2a 0.000 0.000 0.000
Mo 4i 0.000 0.666 0.000
Mo 2c 0.500 0.000 0.500
Mo 4j 0.500 0.666 0.500
Re has 14 neighbours at 2.71–3.13 Å; Mo has 14 neighbours at 2.70–3.15 Å.

The relaxation of ReMo5 on the coarser k-mesh, printed by the script:
step   energy/eV  volume/Å³  force/(eV/Å)  pressure/GPa  cycles
   1  -186.95595      93.68        0.1059        -4.129      13
   2  -186.97517     92.209        0.0154         0.317      14
   3   -186.9753     92.309         0.005        -0.063      16

VASP's OSZICAR for ReMo5, on the final 11×8×5 k-mesh:
       N       E                     dE             d eps       ncg     rms          rms(c)
DAV:   1    -0.187882479708E+03   -0.18788E+03   -0.44304E+00 22320   0.216E+01    0.216E+01
DAV:   2    -0.188997346270E+03   -0.11149E+01   -0.16700E+01 23240   0.284E+01    0.230E+01
DAV:   3    -0.186809149369E+03    0.21882E+01   -0.48122E+00 24000   0.148E+01    0.169E+01
DAV:   4    -0.187375122682E+03   -0.56597E+00   -0.19647E+00 23488   0.131E+01    0.478E+00
DAV:   5    -0.186999562715E+03    0.37556E+00   -0.11744E+00 24120   0.876E+00    0.237E+00
DAV:   6    -0.187021817721E+03   -0.22255E-01   -0.16302E-01 22136   0.351E+00    0.132E+00
DAV:   7    -0.187021700976E+03    0.11675E-03   -0.52430E-02 22480   0.228E+00    0.620E-01
DAV:   8    -0.187016812981E+03    0.48880E-02   -0.22561E-02 24056   0.155E+00    0.331E-01
DAV:   9    -0.187017148624E+03   -0.33564E-03   -0.21073E-03 22224   0.404E-01    0.425E-01
DAV:  10    -0.187017174454E+03   -0.25830E-04   -0.16155E-04 21872   0.101E-01    0.565E-02
DAV:  11    -0.187017177742E+03   -0.32886E-05   -0.15725E-05 17552   0.356E-02    0.212E-02
DAV:  12    -0.187017179321E+03   -0.15790E-05   -0.24414E-06 11688   0.155E-02
   1 F= -.18701718E+03 E0= -.18700516E+03  d E =-.240298E-01

ReMo7, as DFT relaxed it:
R-3m; a 8.876, b 8.876, c 10.874, α 90.0, β 90.0, γ 120.0
Re 6c 0.000 0.000 0.125
Mo 6c 0.000 0.000 0.374
Mo 18h 0.833 0.667 0.542
Mo 18h 0.666 0.833 0.708
Re has 14 neighbours at 2.71–3.14 Å; Mo has 14 neighbours at 2.71–3.14 Å.

The relaxation of ReMo7 on the coarser k-mesh, printed by the script:
step   energy/eV  volume/Å³  force/(eV/Å)  pressure/GPa  cycles
   1  -480.48232    251.539        0.0923        -4.741      15
   2   -480.5451    246.827        0.0293         0.545      13
   3  -480.54614    247.303        0.0049         0.001      15

VASP's OSZICAR for ReMo7, on the final 5×5×5 k-mesh:
       N       E                     dE             d eps       ncg     rms          rms(c)
DAV:   1    -0.482433741476E+03   -0.48243E+03   -0.12008E+01  8216   0.165E+01    0.313E+01
DAV:   2    -0.483912593346E+03   -0.14789E+01   -0.39380E+01  8664   0.240E+01    0.297E+01
DAV:   3    -0.480190594112E+03    0.37220E+01   -0.98645E+00  8672   0.141E+01    0.178E+01
DAV:   4    -0.480767227096E+03   -0.57663E+00   -0.33210E+00  8416   0.542E+00    0.170E+01
DAV:   5    -0.480663869733E+03    0.10336E+00   -0.41299E-01  7936   0.388E+00    0.857E+00
DAV:   6    -0.480616716231E+03    0.47154E-01   -0.14323E-01  7720   0.308E+00    0.412E+00
DAV:   7    -0.480581304808E+03    0.35411E-01   -0.22364E-01  8152   0.167E+00    0.200E+00
DAV:   8    -0.480584343309E+03   -0.30385E-02   -0.26244E-02  8416   0.953E-01    0.150E+00
DAV:   9    -0.480584793563E+03   -0.45025E-03   -0.36213E-03  8600   0.299E-01    0.380E-01
DAV:  10    -0.480584610224E+03    0.18334E-03   -0.61081E-04  7680   0.163E-01    0.187E-01
DAV:  11    -0.480584602182E+03    0.80418E-05   -0.29062E-04  8256   0.804E-02    0.210E-01
DAV:  12    -0.480584608985E+03   -0.68027E-05   -0.34354E-05  5680   0.404E-02    0.704E-02
DAV:  13    -0.480584606143E+03    0.28416E-05   -0.50690E-06  3960   0.173E-02
   1 F= -.48058461E+03 E0= -.48055547E+03  d E =-.582682E-01

ReMo8, as DFT relaxed it:
I4/mmm; a 9.403, b 9.403, c 3.148, α 90.0, β 90.0, γ 90.0
Re 2a 0.000 0.000 0.000
Mo 8h 0.166 0.166 0.500
Mo 8i 0.832 0.500 0.500
Re has 14 neighbours at 2.71–3.15 Å; Mo has 14 neighbours at 2.71–3.15 Å.

The relaxation of ReMo8 on the coarser k-mesh, printed by the script:
step   energy/eV  volume/Å³  force/(eV/Å)  pressure/GPa  cycles
   1  -266.87634     141.24         0.191        -4.084      18
   2  -266.90603    138.962        0.0438         0.425      12
   3  -266.90656    139.169         0.004        -0.009      16

VASP's OSZICAR for ReMo8, on the final 11×5×5 k-mesh:
       N       E                     dE             d eps       ncg     rms          rms(c)
DAV:   1    -0.267831835253E+03   -0.26783E+03   -0.52658E+00 20032   0.148E+01    0.227E+01
DAV:   2    -0.268493482501E+03   -0.66165E+00   -0.15442E+01 21120   0.204E+01    0.229E+01
DAV:   3    -0.266770625880E+03    0.17229E+01   -0.40073E+00 21600   0.122E+01    0.149E+01
DAV:   4    -0.267062757404E+03   -0.29213E+00   -0.14571E+00 20552   0.607E+00    0.948E+00
DAV:   5    -0.266953675081E+03    0.10908E+00   -0.41549E-01 21232   0.599E+00    0.378E+00
DAV:   6    -0.266950651307E+03    0.30238E-02   -0.59031E-02 20768   0.238E+00    0.232E+00
DAV:   7    -0.266940418141E+03    0.10233E-01   -0.66425E-02 18432   0.122E+00    0.137E+00
DAV:   8    -0.266940898610E+03   -0.48047E-03   -0.74975E-03 21272   0.691E-01    0.145E-01
DAV:   9    -0.266940938683E+03   -0.40073E-04   -0.63592E-04 20776   0.147E-01    0.179E-01
DAV:  10    -0.266940925464E+03    0.13219E-04   -0.13918E-04 17920   0.663E-02    0.137E-01
DAV:  11    -0.266940928285E+03   -0.28216E-05   -0.33444E-05 17832   0.336E-02    0.424E-02
DAV:  12    -0.266940929410E+03   -0.11247E-05   -0.47721E-06 11234   0.175E-02
   1 F= -.26694093E+03 E0= -.26692693E+03  d E =-.280029E-01

Further known sources of error: the mesh of k-points or wave vectors.
